# Phonons of S8 in DFT: In4TeCl16

Calculated with VASP (r²SCAN+rVV10) and phonopy.

## The displacements

| Run | Atom | Displacement (Å) | Energy above the undisplaced cell (meV) | Restoring force over displacement (eV/Å²) | Electronic steps |
| --- | --- | --- | --- | --- | --- |
| 1 | Cl 1 | 0.0000 0.0200 0.0000 | 0.59 | 4.246 | 16 |
| 2 | Cl 1 | −0.0015 0.0000 0.0199 | 3.31 | 5.308 | 19 |
| 3 | Cl 1 | 0.0191 0.0059 0.0000 | 0.97 | 4.000 | 26 |
| 4 | Cl 3 | 0.0000 0.0200 0.0000 | 1.33 | 3.902 | 17 |
| 5 | Cl 3 | −0.0015 0.0000 0.0199 | 1.58 | 4.996 | 20 |
| 6 | Cl 3 | 0.0191 0.0059 0.0000 | 1.79 | 6.466 | 15 |
| 7 | Cl 5 | 0.0000 0.0200 0.0000 | 1.44 | 5.969 | 19 |
| 8 | Cl 5 | −0.0015 0.0000 0.0199 | 1.09 | 3.181 | 5 |
| 9 | Cl 5 | 0.0191 0.0059 0.0000 | 1.29 | 6.032 | 22 |
| 10 | Cl 9 | 0.0000 0.0200 0.0000 | 1.40 | 4.199 | 36 |
| 11 | Cl 9 | −0.0015 0.0000 0.0199 | 1.41 | 5.199 | 28 |
| 12 | Cl 9 | 0.0191 0.0059 0.0000 | 2.74 | 6.953 | 17 |
| 13 | Cl 11 | 0.0000 0.0200 0.0000 | 0.54 | 4.265 | 19 |
| 14 | Cl 11 | −0.0015 0.0000 0.0199 | 1.57 | 5.262 | 15 |
| 15 | Cl 11 | 0.0191 0.0059 0.0000 | 1.05 | 4.041 | 11 |
| 16 | Cl 17 | 0.0000 0.0200 0.0000 | 1.50 | 6.151 | 18 |
| 17 | Cl 17 | −0.0015 0.0000 0.0199 | 0.76 | 3.363 | 28 |
| 18 | Cl 17 | 0.0191 0.0059 0.0000 | 0.85 | 3.175 | 18 |
| 19 | Cl 19 | 0.0000 0.0200 0.0000 | 1.26 | 6.122 | 11 |
| 20 | Cl 19 | −0.0015 0.0000 0.0199 | 0.81 | 3.373 | 34 |
| 21 | Cl 19 | 0.0191 0.0059 0.0000 | 0.70 | 3.175 | 17 |
| 22 | Cl 21 | 0.0000 0.0200 0.0000 | 0.74 | 1.831 | 15 |
| 23 | Cl 21 | −0.0015 0.0000 0.0199 | 1.57 | 4.009 | 16 |
| 24 | Cl 21 | 0.0191 0.0059 0.0000 | 0.82 | 3.143 | 20 |
| 25 | Cl 23 | 0.0000 0.0200 0.0000 | 0.31 | 1.789 | 15 |
| 26 | Cl 23 | −0.0015 0.0000 0.0199 | 0.76 | 4.338 | 14 |
| 27 | Cl 23 | 0.0191 0.0059 0.0000 | 0.84 | 3.112 | 19 |
| 28 | Cl 25 | 0.0000 0.0200 0.0000 | 1.44 | 4.038 | 21 |
| 29 | Cl 25 | −0.0015 0.0000 0.0199 | 1.56 | 5.207 | 27 |
| 30 | Cl 25 | 0.0191 0.0059 0.0000 | 1.82 | 6.907 | 40 |
| 31 | Cl 27 | 0.0000 0.0200 0.0000 | 1.91 | 4.119 | 20 |
| 32 | Cl 27 | −0.0015 0.0000 0.0199 | 1.59 | 5.265 | 15 |
| 33 | Cl 27 | 0.0191 0.0059 0.0000 | 1.85 | 6.811 | 18 |
| 34 | Cl 29 | 0.0000 0.0200 0.0000 | 1.32 | 6.108 | 11 |
| 35 | Cl 29 | −0.0015 0.0000 0.0199 | 1.37 | 3.265 | 25 |
| 36 | Cl 29 | 0.0191 0.0059 0.0000 | 1.41 | 6.242 | 21 |
| 37 | Cl 31 | 0.0000 0.0200 0.0000 | 0.57 | 4.294 | 11 |
| 38 | Cl 31 | −0.0015 0.0000 0.0199 | 1.07 | 5.470 | 15 |
| 39 | Cl 31 | 0.0191 0.0059 0.0000 | 1.17 | 7.046 | 25 |
| 40 | Cl 35 | 0.0000 0.0200 0.0000 | 1.41 | 6.176 | 11 |
| 41 | Cl 35 | −0.0015 0.0000 0.0199 | 0.62 | 3.366 | 21 |
| 42 | Cl 35 | 0.0191 0.0059 0.0000 | 1.68 | 6.095 | 21 |
| 43 | Cl 37 | 0.0000 0.0200 0.0000 | 0.49 | 4.212 | 5 |
| 44 | Cl 37 | −0.0015 0.0000 0.0199 | 0.91 | 5.543 | 16 |
| 45 | Cl 37 | 0.0191 0.0059 0.0000 | 1.32 | 7.176 | 15 |
| 46 | Cl 39 | 0.0000 0.0200 0.0000 | 1.37 | 6.207 | 28 |
| 47 | Cl 39 | −0.0015 0.0000 0.0199 | 1.13 | 3.340 | 21 |
| 48 | Cl 39 | 0.0191 0.0059 0.0000 | 1.61 | 6.398 | 19 |
| 49 | In 65 | 0.0000 0.0200 0.0000 | 2.43 | 10.989 | 18 |
| 50 | In 65 | −0.0015 0.0000 0.0199 | 2.32 | 10.717 | 16 |
| 51 | In 65 | 0.0191 0.0059 0.0000 | 2.05 | 9.591 | 25 |
| 52 | In 67 | 0.0000 0.0200 0.0000 | 2.18 | 10.752 | 22 |
| 53 | In 67 | −0.0015 0.0000 0.0199 | 2.40 | 11.252 | 22 |
| 54 | In 67 | 0.0191 0.0059 0.0000 | 1.99 | 9.345 | 15 |
| 55 | In 73 | 0.0000 0.0200 0.0000 | 2.77 | 11.023 | 16 |
| 56 | In 73 | −0.0015 0.0000 0.0199 | 2.35 | 10.739 | 19 |
| 57 | In 73 | 0.0191 0.0059 0.0000 | 2.32 | 9.320 | 15 |
| 58 | In 75 | 0.0000 0.0200 0.0000 | 2.26 | 10.558 | 17 |
| 59 | In 75 | −0.0015 0.0000 0.0199 | 2.37 | 10.930 | 23 |
| 60 | In 75 | 0.0191 0.0059 0.0000 | 2.06 | 9.361 | 22 |
| 61 | Te 81 | 0.0191 0.0059 0.0000 | 2.98 | 14.503 | 17 |
| 62 | Te 81 | −0.0015 0.0000 0.0199 | 2.92 | 13.784 | 13 |
| 63 | Te 83 | 0.0191 0.0059 0.0000 | 2.99 | 14.008 | 23 |
| 64 | Te 83 | −0.0015 0.0000 0.0199 | 3.12 | 13.562 | 14 |
| 65 | Cl 1 | 0.0000 −0.0200 0.0000 | 1.39 | 4.165 | 23 |
| 66 | Cl 1 | 0.0015 0.0000 −0.0199 | 0.80 | 5.551 | 5 |
| 67 | Cl 1 | −0.0191 −0.0059 −0.0000 | 0.90 | 4.054 | 19 |
| 68 | Cl 3 | 0.0000 −0.0200 0.0000 | 0.52 | 3.997 | 22 |
| 69 | Cl 3 | 0.0015 0.0000 −0.0199 | 0.79 | 5.311 | 19 |
| 70 | Cl 3 | −0.0191 −0.0059 −0.0000 | 1.12 | 6.693 | 5 |
| 71 | Cl 5 | 0.0000 −0.0200 0.0000 | 1.35 | 6.061 | 50 |
| 72 | Cl 5 | 0.0015 0.0000 −0.0199 | 0.51 | 3.284 | 15 |
| 73 | Cl 5 | −0.0191 −0.0059 −0.0000 | 1.52 | 5.854 | 15 |
| 74 | Cl 9 | 0.0000 −0.0200 0.0000 | 0.88 | 4.292 | 16 |
| 75 | Cl 9 | 0.0015 0.0000 −0.0199 | 0.88 | 5.418 | 19 |
| 76 | Cl 9 | −0.0191 −0.0059 −0.0000 | 1.16 | 7.063 | 28 |
| 77 | Cl 11 | 0.0000 −0.0200 0.0000 | 1.38 | 4.123 | 25 |
| 78 | Cl 11 | 0.0015 0.0000 −0.0199 | 0.93 | 5.677 | 23 |
| 79 | Cl 11 | −0.0191 −0.0059 −0.0000 | 0.82 | 4.055 | 27 |
| 80 | Cl 17 | 0.0000 −0.0200 0.0000 | 1.30 | 6.189 | 19 |
| 81 | Cl 17 | 0.0015 0.0000 −0.0199 | 0.83 | 3.363 | 18 |
| 82 | Cl 17 | −0.0191 −0.0059 −0.0000 | 0.74 | 3.087 | 38 |
| 83 | Cl 19 | 0.0000 −0.0200 0.0000 | 1.48 | 6.137 | 35 |
| 84 | Cl 19 | 0.0015 0.0000 −0.0199 | 0.77 | 3.333 | 19 |
| 85 | Cl 19 | −0.0191 −0.0059 −0.0000 | 0.81 | 3.169 | 23 |
| 86 | Cl 21 | 0.0000 −0.0200 0.0000 | −0.04 | 1.777 | 25 |
| 87 | Cl 21 | 0.0015 0.0000 −0.0199 | 0.89 | 4.261 | 15 |
| 88 | Cl 21 | −0.0191 −0.0059 −0.0000 | 0.83 | 3.094 | 18 |
| 89 | Cl 23 | 0.0000 −0.0200 0.0000 | 0.76 | 1.824 | 18 |
| 90 | Cl 23 | 0.0015 0.0000 −0.0199 | 1.23 | 4.124 | 24 |
| 91 | Cl 23 | −0.0191 −0.0059 −0.0000 | 0.67 | 3.181 | 15 |
| 92 | Cl 25 | 0.0000 −0.0200 0.0000 | 0.54 | 4.132 | 17 |
| 93 | Cl 25 | 0.0015 0.0000 −0.0199 | 0.85 | 5.476 | 26 |
| 94 | Cl 25 | −0.0191 −0.0059 −0.0000 | 1.25 | 7.251 | 40 |
| 95 | Cl 27 | 0.0000 −0.0200 0.0000 | 0.64 | 4.369 | 15 |
| 96 | Cl 27 | 0.0015 0.0000 −0.0199 | 2.00 | 5.463 | 11 |
| 97 | Cl 27 | −0.0191 −0.0059 −0.0000 | 1.24 | 7.226 | 16 |
| 98 | Cl 29 | 0.0000 −0.0200 0.0000 | 1.34 | 6.094 | 5 |
| 99 | Cl 29 | 0.0015 0.0000 −0.0199 | 0.43 | 3.250 | 18 |
| 100 | Cl 29 | −0.0191 −0.0059 −0.0000 | 1.37 | 5.948 | 20 |
| 101 | Cl 31 | 0.0000 −0.0200 0.0000 | 1.27 | 4.142 | 21 |
| 102 | Cl 31 | 0.0015 0.0000 −0.0199 | 1.51 | 5.265 | 15 |
| 103 | Cl 31 | −0.0191 −0.0059 −0.0000 | 1.84 | 6.774 | 54 |
| 104 | Cl 35 | 0.0000 −0.0200 0.0000 | 1.61 | 6.199 | 16 |
| 105 | Cl 35 | 0.0015 0.0000 −0.0199 | 1.16 | 3.505 | 22 |
| 106 | Cl 35 | −0.0191 −0.0059 −0.0000 | 1.35 | 6.423 | 12 |
| 107 | Cl 37 | 0.0000 −0.0200 0.0000 | 1.45 | 4.113 | 36 |
| 108 | Cl 37 | 0.0015 0.0000 −0.0199 | 1.58 | 5.246 | 5 |
| 109 | Cl 37 | −0.0191 −0.0059 −0.0000 | 1.84 | 6.980 | 19 |
| 110 | Cl 39 | 0.0000 −0.0200 0.0000 | 1.41 | 6.198 | 14 |
| 111 | Cl 39 | 0.0015 0.0000 −0.0199 | 0.41 | 3.252 | 5 |
| 112 | Cl 39 | −0.0191 −0.0059 −0.0000 | 1.37 | 6.217 | 19 |
| 113 | In 65 | 0.0000 −0.0200 0.0000 | 1.72 | 10.904 | 30 |
| 114 | In 65 | 0.0015 0.0000 −0.0199 | 2.34 | 10.639 | 14 |
| 115 | In 65 | −0.0191 −0.0059 −0.0000 | 2.43 | 9.350 | 16 |
| 116 | In 67 | 0.0000 −0.0200 0.0000 | 2.40 | 10.815 | 5 |
| 117 | In 67 | 0.0015 0.0000 −0.0199 | 2.65 | 10.914 | 14 |
| 118 | In 67 | −0.0191 −0.0059 −0.0000 | 2.13 | 9.208 | 11 |
| 119 | In 73 | 0.0000 −0.0200 0.0000 | 2.23 | 10.900 | 12 |
| 120 | In 73 | 0.0015 0.0000 −0.0199 | 2.35 | 10.841 | 20 |
| 121 | In 73 | −0.0191 −0.0059 −0.0000 | 1.97 | 9.340 | 17 |
| 122 | In 75 | 0.0000 −0.0200 0.0000 | 2.36 | 11.019 | 16 |
| 123 | In 75 | 0.0015 0.0000 −0.0199 | 2.27 | 10.991 | 5 |
| 124 | In 75 | −0.0191 −0.0059 −0.0000 | 1.72 | 9.098 | 33 |
| 125 | Te 81 | −0.0191 −0.0059 −0.0000 | 3.00 | 14.071 | 21 |
| 126 | Te 83 | −0.0191 −0.0059 −0.0000 | 2.95 | 14.440 | 21 |
| 127 | Te 81 | 0.0015 0.0000 −0.0199 | 2.87 | 13.639 | 25 |
| 128 | Te 83 | 0.0015 0.0000 −0.0199 | 2.83 | 13.532 | 17 |

## The run that the report quotes

```
DAV:  11    -0.930396401515E+03   -0.29731E-03   -0.31828E-05   992   0.750E-02    0.887E-02
DAV:  12    -0.930397329862E+03   -0.92835E-03   -0.46809E-04  1336   0.129E-01    0.644E-02
DAV:  13    -0.930397623910E+03   -0.29405E-03   -0.15065E-04  1232   0.736E-02    0.619E-02
DAV:  14    -0.930397634743E+03   -0.10832E-04   -0.11237E-05   800   0.500E-02    0.490E-02
DAV:  15    -0.930397699749E+03   -0.65006E-04   -0.38467E-05  1024   0.955E-02    0.214E-02
DAV:  16    -0.930397743296E+03   -0.43547E-04   -0.67967E-05  1224   0.746E-02    0.232E-02
DAV:  17    -0.930397742682E+03    0.61403E-06   -0.96986E-06   840   0.264E-02
   1 F= -.93039774E+03 E0= -.93039774E+03  d E =-.145403E-22
```

```
  FREE ENERGIE OF THE ION-ELECTRON SYSTEM (eV)
  ---------------------------------------------------
  free  energy   TOTEN  =      -930.39774268 eV

  energy  without entropy=     -930.39774268  energy(sigma->0) =     -930.39774268
 POSITION                                       TOTAL-FORCE (eV/Angst)
 -----------------------------------------------------------------------------------
     12.41410      9.51149     11.46836        -0.010742      0.023110     -0.022570
     12.89664      9.51149      5.05304        -0.009123      0.022090     -0.021003
     12.67300     11.13861      8.26492        -0.011103     -0.020153     -0.020611
     13.15555     11.13861      1.84961        -0.011901     -0.021088     -0.019388
      3.83898      7.59313      7.57050         0.003465      0.000104     -0.016410
      4.32153      7.59313      1.15518         0.002754     -0.000732     -0.016171
      3.83770      3.99689      7.79844         0.007771      0.020497      0.022435
      4.32024      3.99689      1.38313         0.005338      0.019951      0.019102
     12.36821      5.65470     11.51276        -0.015547     -0.022781     -0.017718
     12.85075      5.65470      5.09745        -0.013722     -0.021968     -0.016180
     12.58273     14.98201      8.31637        -0.012781      0.020498     -0.017403
     13.06528     14.98201      1.90106        -0.014103      0.020972     -0.015985
      3.66906      9.46741     10.95042         0.011917      0.019939      0.016489
      4.15161      9.46741      4.53511         0.012536      0.020428      0.015586
      3.88359     11.16930      7.75403         0.013513     -0.019530      0.018000
      4.36613     11.16930      1.33872         0.012251     -0.018974      0.016831
     15.74917      9.40586      7.33682         0.004778     -0.008475      0.000113
     16.23171      9.40586      0.92150         0.069533     -0.052169     -0.025041
      0.73990      9.33876      8.72778         0.006833     -0.000664     -0.003662
      1.22244      9.33876      2.31246         0.003473      0.005881     -0.000767
      0.62698     11.09696     11.78073         0.023940     -0.015051     -0.000446
      1.10953     11.09696      5.36542         0.009770     -0.010014     -0.000283
     15.37903      7.65596     10.69773         0.033673     -0.001941      0.031883
     15.86157      7.65596      4.28241        -0.003945      0.009226      0.012921
      6.43741     11.15298     12.13183        -0.009339     -0.021658     -0.019345
      6.91995     11.15298      5.71651        -0.008802     -0.021556     -0.019625
      6.61910      5.66564      8.96628        -0.011216     -0.022574     -0.014475
      7.10164      5.66564      2.55096        -0.012390     -0.022954     -0.016256
      9.59005      7.58910     10.14439        -0.000666      0.000076     -0.016461
     10.07259      7.58910      3.72908        -0.000904      0.000038     -0.015520
      9.86433      9.49456      7.09728         0.010061      0.021057      0.015096
     10.34687      9.49456      0.68197         0.009038      0.020511      0.015715
     12.41281     13.10773     11.69630        -0.004316      0.000619      0.016658
     12.89536     13.10773      5.28098        -0.003950      0.000906      0.016632
     12.61447      7.54830      8.45178        -0.004072     -0.001243      0.016255
     13.09701      7.54830      2.03646        -0.003819     -0.000995      0.017565
      9.57755      3.98363     10.34721         0.006217      0.022130      0.019854
     10.06010      3.98363      3.93189         0.006769      0.022579      0.020877
      9.83861     13.06448      6.92527        -0.000613     -0.000155     -0.017357
     10.32115     13.06448      0.50995        -0.001732     -0.000114     -0.017146
      6.67424      9.49823      8.91959        -0.008145      0.023688     -0.020177
      7.15679      9.49823      2.50427        -0.009040      0.023817     -0.020979
      6.41319      7.54988     12.34153        -0.000827     -0.001142      0.017504
      6.89573      7.54988      5.92621        -0.000176     -0.000306      0.017418
      3.63733      2.03371     10.81502        -0.000560      0.000334     -0.014686
      4.11987      2.03371      4.39970         0.000540     -0.000472     -0.016796
      3.57879      5.62401     11.00187         0.007644     -0.019592      0.019285
      4.06134      5.62401      4.58656         0.009816     -0.020655      0.017611
      9.63270     11.18024     10.30052         0.009292     -0.020946      0.014943
     10.11524     11.18024      3.88520         0.009760     -0.021453      0.015761
      9.81439      5.63837      7.13497         0.007238     -0.022229      0.018507
     10.29693      5.63837      0.71965         0.006200     -0.021753      0.019157
      6.38747      3.97994     12.16951        -0.012744      0.021180     -0.016167
      6.87001      3.97994      5.75420        -0.011877      0.020643     -0.016808
      6.66175     13.10370      9.12241        -0.002000      0.000571      0.017055
      7.14429     13.10370      2.70709        -0.002030      0.001131      0.016013
     15.51190     14.85336     10.53902         0.002969      0.009392     -0.000238
     15.99444     14.85336      4.12371         0.006864      0.016027     -0.000817
     15.62481      5.58235      7.48607        -0.000802     -0.009343      0.011684
     16.10736      5.58235      1.07075         0.026398     -0.001040      0.028127
      0.87277      2.14135      8.56907         0.011501      0.010901     -0.007335
      1.35531      2.14135      2.15375         0.051870      0.033014      0.015314
      0.50263      3.89126     11.92998         0.115963      0.114884     -0.060763
      0.98517      3.89126      5.51466        -0.000037     -0.005514     -0.003319
     10.89657     11.24484     12.49849         0.007124     -0.006499     -0.002381
     11.37911     11.24484      6.08318         0.002440     -0.004146      0.003166
     11.12770      9.41224      9.29060         0.005190      0.005754      0.004056
     11.61024      9.41224      2.87528         0.004204      0.005097     -0.002198
      5.35523      5.73024      6.76830        -0.000731     -0.001670      0.001188
      5.83777      5.73024      0.35299         0.005215      0.001237      0.000916
      5.12410      3.89764      9.97620         0.004948      0.006497     -0.003818
      5.60664      3.89764      3.56088         0.003615      0.008017      0.003811
     11.09133      5.72647      9.32292         0.002794     -0.002730     -0.000549
     11.57388      5.72647      2.90761         0.002510     -0.002265     -0.003660
     10.85904      3.90322     12.53055         0.005924      0.001852     -0.002974
     11.34158      3.90322      6.11523         0.003088      0.000548     -0.000156
      5.39276      9.41782      6.73625         0.000154      0.003921      0.001369
      5.87530      9.41782      0.32093         0.002719      0.003008      0.000886
      5.16046     11.24107      9.94387         0.004993     -0.010009      0.000056
      5.64301     11.24107      3.52856         0.003646     -0.008717      0.004961
      0.01909      2.31395      0.00002        -0.274261     -0.086778      0.035800
     -0.48254      2.30800      6.41531        -0.009948      0.005463     -0.001622
     -0.72382     10.92707      9.62297        -0.033996      0.012014     -0.003686
     -0.24127     10.92707      3.20766        -0.046291     -0.027555     -0.027644
 -----------------------------------------------------------------------------------
    total drift:                               -0.004060     -0.004108      0.004277
```

## Frequencies at the wave vectors that the supercell holds, in THz

(0.500, 0.000, 0.000): 0.78 0.81 0.96 0.97 1.12 1.18 1.19 1.23 1.31 1.40 1.43 1.48 1.52 1.52 1.61 1.63 1.69 1.72 1.82 1.94 2.02 2.07 2.13 2.14 2.19 2.21 2.34 2.41 2.51 2.51 2.52 2.59 2.64 2.66 2.75 2.75 2.79 2.81 2.85 2.91 2.91 2.96 3.00 3.06 3.08 3.12 3.35 3.36 3.41 3.42 3.61 3.66 3.73 3.76 3.77 3.82 3.87 3.89 3.93 3.98 3.99 4.10 4.23 4.27 4.36 4.39 4.40 4.42 5.02 5.04 5.08 5.09 5.19 5.20 6.20 6.23 6.27 6.28 6.31 6.34 6.39 6.41 6.89 6.91 6.95 6.95 6.99 7.01 7.03 7.04 7.29 7.30 7.51 7.57 7.59 7.62 7.64 7.64 7.71 7.72 7.83 7.86 8.07 8.08 8.09 8.11 8.14 8.16 8.16 8.17 8.20 8.25 8.34 8.37 8.37 8.39 8.49 8.50 8.74 8.75 8.76 8.80 10.17 10.18 10.63 10.63

Further known sources of error: the phonons' missing dipole–dipole term.
